# Phonons of F2-1 in DFT: BaSr2Br3Cl3

Calculated with VASP (r²SCAN+rVV10) and phonopy.

## The displacements

| Run | Atom | Displacement (Å) | Energy above the undisplaced cell (meV) | Restoring force over displacement (eV/Å²) | Electronic steps |
| --- | --- | --- | --- | --- | --- |
| 1 | Cl 1 | 0.0132 0.0150 −0.0000 | 0.87 | 3.674 | 10 |
| 2 | Cl 1 | −0.0001 0.0000 0.0200 | 0.71 | 4.526 | 11 |
| 3 | Cl 9 | 0.0132 0.0150 −0.0000 | 0.70 | 3.519 | 11 |
| 4 | Cl 9 | −0.0001 0.0000 0.0200 | 0.80 | 3.368 | 11 |
| 5 | Cl 13 | 0.0132 0.0150 −0.0000 | 0.71 | 3.966 | 10 |
| 6 | Cl 13 | −0.0001 0.0000 0.0200 | 0.93 | 4.483 | 11 |
| 7 | Br 25 | 0.0132 0.0150 −0.0000 | 0.67 | 2.887 | 10 |
| 8 | Br 25 | −0.0001 0.0000 0.0200 | 0.83 | 3.267 | 10 |
| 9 | Br 29 | 0.0132 0.0150 −0.0000 | 0.62 | 2.616 | 10 |
| 10 | Br 29 | −0.0001 0.0000 0.0200 | 0.28 | 2.303 | 10 |
| 11 | Br 41 | 0.0132 0.0150 −0.0000 | 0.57 | 2.643 | 10 |
| 12 | Br 41 | −0.0001 0.0000 0.0200 | 0.64 | 2.307 | 11 |
| 13 | Sr 49 | 0.0132 0.0150 −0.0000 | 0.50 | 3.742 | 11 |
| 14 | Sr 49 | −0.0001 0.0000 0.0200 | 0.69 | 3.624 | 10 |
| 15 | Sr 57 | 0.0132 0.0150 −0.0000 | 0.73 | 4.015 | 10 |
| 16 | Sr 57 | −0.0001 0.0000 0.0200 | 0.66 | 3.732 | 10 |
| 17 | Ba 65 | 0.0132 0.0150 −0.0000 | 1.03 | 4.352 | 11 |
| 18 | Ba 65 | −0.0001 0.0000 0.0200 | 0.91 | 4.853 | 10 |
| 19 | Cl 1 | −0.0132 −0.0150 0.0000 | 0.60 | 3.671 | 10 |
| 20 | Cl 1 | 0.0001 0.0000 −0.0200 | 1.10 | 4.505 | 10 |
| 21 | Cl 9 | −0.0132 −0.0150 0.0000 | 0.71 | 3.553 | 10 |
| 22 | Cl 9 | 0.0001 0.0000 −0.0200 | 0.56 | 3.411 | 10 |
| 23 | Cl 13 | −0.0132 −0.0150 0.0000 | 0.84 | 3.802 | 10 |
| 24 | Cl 13 | 0.0001 0.0000 −0.0200 | 0.86 | 4.438 | 11 |
| 25 | Br 25 | −0.0132 −0.0150 0.0000 | 0.48 | 2.868 | 10 |
| 26 | Br 25 | 0.0001 0.0000 −0.0200 | 0.46 | 3.205 | 10 |
| 27 | Br 29 | −0.0132 −0.0150 0.0000 | 0.42 | 2.592 | 10 |
| 28 | Br 29 | 0.0001 0.0000 −0.0200 | 0.63 | 2.233 | 11 |
| 29 | Br 41 | −0.0132 −0.0150 0.0000 | 0.48 | 2.627 | 10 |
| 30 | Br 41 | 0.0001 0.0000 −0.0200 | 0.27 | 2.293 | 10 |
| 31 | Sr 49 | −0.0132 −0.0150 0.0000 | 0.99 | 3.685 | 10 |
| 32 | Sr 49 | 0.0001 0.0000 −0.0200 | 0.77 | 3.670 | 10 |
| 33 | Sr 57 | −0.0132 −0.0150 0.0000 | 0.89 | 4.064 | 10 |
| 34 | Sr 57 | 0.0001 0.0000 −0.0200 | 0.83 | 3.719 | 10 |
| 35 | Ba 65 | −0.0132 −0.0150 0.0000 | 0.72 | 4.360 | 11 |
| 36 | Ba 65 | 0.0001 0.0000 −0.0200 | 1.04 | 4.877 | 11 |

## The run that the report quotes

```
DAV:   5    -0.117987202201E+04   -0.25812E-02   -0.24361E-02  1032   0.283E-01    0.646E-01
DAV:   6    -0.117987195055E+04    0.71455E-04   -0.11270E-03  1040   0.689E-02    0.227E-01
DAV:   7    -0.117987176235E+04    0.18820E-03   -0.10096E-03  1032   0.580E-02    0.253E-01
DAV:   8    -0.117987176829E+04   -0.59356E-05   -0.13692E-04   960   0.234E-02    0.114E-01
DAV:   9    -0.117987176093E+04    0.73571E-05   -0.31360E-05   896   0.130E-02    0.633E-02
DAV:  10    -0.117987175655E+04    0.43805E-05   -0.18866E-05   904   0.114E-02    0.368E-02
DAV:  11    -0.117987175460E+04    0.19557E-05   -0.10023E-05   776   0.779E-03
   1 F= -.11798718E+04 E0= -.11798718E+04  d E =-.275817E-25
```

```
  FREE ENERGIE OF THE ION-ELECTRON SYSTEM (eV)
  ---------------------------------------------------
  free  energy   TOTEN  =     -1179.87175460 eV

  energy  without entropy=    -1179.87175460  energy(sigma->0) =    -1179.87175460
 POSITION                                       TOTAL-FORCE (eV/Angst)
 -----------------------------------------------------------------------------------
      6.80393      8.01078      7.48461        -0.001414     -0.000000     -0.017376
     -1.21268     12.58837      7.48497        -0.011187      0.001308      0.009484
     -1.21268      8.01078      7.48497        -0.010557      0.000000      0.009614
     -1.21268      3.43319      7.48497        -0.011187     -0.001308      0.009484
      1.12025      5.72199      6.39319         0.011886      0.000003     -0.008688
     -6.89636     10.29958      6.39355         0.009190     -0.001388     -0.008588
      1.12025     14.87716      6.39319         0.009190      0.001388     -0.008588
      1.12025     10.29958      6.39319         0.011886     -0.000003     -0.008688
      2.74751      8.01078     10.98431         0.007596     -0.000000     -0.013522
      2.74751      3.43319     10.98431         0.000442     -0.000394     -0.009956
     -5.26910      8.01078     10.98468         0.001938      0.000000     -0.009732
      2.74751     12.58837     10.98431         0.000442      0.000394     -0.009956
     -0.17892     17.16596     12.66321        -0.009584      0.000000     -0.023611
     -0.17892     12.58837     12.66321         0.005902     -0.000718     -0.003242
     -0.17892      8.01078     12.66321         0.004656      0.000000     -0.002482
     -0.17892      3.43319     12.66321         0.005902      0.000718     -0.003242
     -2.83994     14.87716      2.89385        -0.001038     -0.000230      0.009975
     -2.83994     10.29958      2.89385        -0.000854     -0.000063      0.008017
     -2.83994      5.72199      2.89385        -0.000854      0.000063      0.008017
      5.17667     10.29958      2.89348        -0.001038      0.000230      0.009975
      0.08649      5.72199      1.21495        -0.005423      0.000092      0.002839
      0.08649      1.14440      1.21495        -0.004023      0.001252      0.004593
      0.08649     14.87716      1.21495        -0.004023     -0.001252      0.004593
      0.08649     10.29958      1.21495        -0.005423     -0.000092      0.002839
     -0.26305     17.16596      3.99995        -0.007721     -0.000000     -0.005005
     -0.26305     12.58837      3.99995        -0.007069      0.000157     -0.006818
     -0.26305      8.01078      3.99995        -0.006786      0.000000     -0.007379
     -0.26305      3.43319      3.99995        -0.007069     -0.000157     -0.006818
      3.78672      8.01078      5.38373        -0.006077     -0.000000      0.011926
     -4.22989     12.58837      5.38410        -0.007728      0.000604      0.010645
     -4.22989      8.01078      5.38410        -0.008253      0.000000      0.010027
      3.78672     12.58837      5.38373        -0.007728     -0.000604      0.010645
      0.17062      5.72199      9.87821         0.007115     -0.000399      0.006868
      0.17062      1.14440      9.87821         0.008538      0.001015      0.004023
      0.17062     14.87716      9.87821         0.008538     -0.001015      0.004023
      0.17062     10.29958      9.87821         0.007115      0.000399      0.006868
      4.13746      5.72199      8.49406         0.006228     -0.002560     -0.015772
     -3.87915     10.29958      8.49443         0.007468      0.000262     -0.009985
     -3.87915      5.72199      8.49443         0.007468     -0.000262     -0.009985
      4.13746     10.29958      8.49406         0.006228      0.002560     -0.015772
      2.92641      8.01078      1.07563        -0.004474      0.000000     -0.006444
      2.92641      3.43319      1.07563        -0.003645     -0.000617     -0.007159
     -5.09020      8.01078      1.07600        -0.002291     -0.000000     -0.007298
      2.92641     12.58837      1.07563        -0.003645      0.000617     -0.007159
     -3.01884     14.87716     12.80253         0.004067      0.002908      0.000283
     -3.01884     10.29958     12.80253         0.003421     -0.000366      0.008066
     -3.01884      5.72199     12.80253         0.003421      0.000366      0.008066
      4.99777     10.29958     12.80216         0.004067     -0.002908      0.000283
     -1.87193     14.87716      5.76088         0.018001     -0.005728     -0.005304
     -1.87193     10.29958      5.76088         0.018109     -0.000591      0.001174
     -1.87193      5.72199      5.76088         0.018109      0.000591      0.001174
      6.14468     10.29958      5.76051         0.018001      0.005728     -0.005304
      1.77950      8.01078      8.11728        -0.025172     -0.000000     -0.000881
      1.77950      3.43319      8.11728        -0.020140     -0.001339     -0.001936
     -6.23711      8.01078      8.11765        -0.009819     -0.000000     -0.000599
      1.77950     12.58837      8.11728        -0.020140      0.001339     -0.001936
      1.74934      5.72199     12.69149         0.010927      0.000876      0.004824
     -6.26727     10.29958     12.69186         0.002844     -0.004094      0.006394
      1.74934     14.87716     12.69149         0.002844      0.004094      0.006394
      1.74934     10.29958     12.69149         0.010927     -0.000876      0.004824
      6.17484      8.01078      1.18630        -0.006812     -0.000000     -0.017445
     -1.84177     12.58837      1.18667        -0.007631      0.002786     -0.007289
     -1.84177      8.01078      1.18667        -0.006879      0.000000     -0.004895
     -1.84177      3.43319      1.18667        -0.007631     -0.002786     -0.007289
      5.76709      8.01078     10.39681        -0.011608      0.000000      0.100379
     -2.24966     12.58837     10.41717        -0.012568      0.000106      0.010208
     -2.24966      8.01078     10.41717        -0.012733      0.000000      0.004701
     -2.24966      3.43319     10.41717        -0.012568     -0.000106      0.010208
      2.15723      5.72199      3.46099         0.012586     -0.000186     -0.006257
     -5.85939     10.29958      3.46135         0.012580      0.000138     -0.006388
      2.15723     14.87716      3.46099         0.012580     -0.000138     -0.006388
      2.15723     10.29958      3.46099         0.012586      0.000186     -0.006257
 -----------------------------------------------------------------------------------
    total drift:                               -0.000172     -0.000002     -0.000130
```

## Frequencies at the wave vectors that the supercell holds, in THz

(0.250, 0.500, 0.000): 1.41 1.45 1.57 1.68 1.82 1.90 1.94 1.96 2.04 2.06 2.13 2.15 2.48 2.49 2.52 2.53 2.61 2.64 2.70 2.71 2.77 2.87 2.87 2.97 2.98 3.04 3.07 3.07 3.14 3.16 3.30 3.43 3.56 3.68 3.73 3.84 4.46 4.52 4.62 4.77 4.85 4.95 4.97 5.04 5.29 5.60 5.67 5.97 6.00 6.07 6.11 6.28 6.49 6.55

(0.500, 0.000, 0.000): 1.82 1.82 1.99 1.99 2.04 2.04 2.19 2.19 2.21 2.21 2.32 2.32 2.38 2.38 2.47 2.47 2.56 2.56 2.61 2.61 2.69 2.69 2.82 2.82 2.83 2.83 3.07 3.07 3.11 3.11 3.19 3.19 3.77 3.77 4.02 4.02 4.52 4.52 4.58 4.58 4.85 4.85 4.98 4.98 5.20 5.20 5.75 5.75 6.06 6.06 6.13 6.13 6.44 6.44

Further known sources of error: the electrons' incomplete convergence; the phonons' missing dipole–dipole term.
